# A search for the easiest hydrolysis for S2: CaAlSClO

Its self-consistent runs, the preliminary ones and those for corrections included. Energies and band edges depend on the cutoff and k-points, and different programs and functionals share no zero
| Program | Functional | Cutoff (eV) | Cell | Å³/atom | k-points | Energy (eV) | Pressure (GPa) | Largest force (eV/Å) |
| --- | --- | --- | --- | --- | --- | --- | --- | --- |
| VASP | r2scan+rvv10 (spin) | 500 | Al4O6 | 8.514 | 13 | −95.09788 |  | 0.0292 |
| VASP | r2scan+rvv10 | 600 | Al4O6 | 8.441 | 10 | −95.10422 | 0.030 | 0.0027 |
| VASP | r2scan+rvv10 | 600 | Al4O6 | 8.441 | 32 | −95.10554 | 0.064 | 0.0028 |
| VASP | r2scan+rvv10 (spin) | 500 | Ca4Cl8 | 27.810 | 8 | −126.04360 |  | 0.0229 |
| VASP | r2scan+rvv10 | 600 | Ca4Cl8 | 27.162 | 6 | −126.08875 | 0.043 | 0.0063 |
| VASP | r2scan+rvv10 | 600 | Ca4Cl8 | 27.162 | 20 | −126.09354 | 0.088 | 0.0058 |
| VASP | r2scan+rvv10 (spin) | 500 | Ca1S1 | 23.207 | 10 | −24.48434 |  | 0.0000 |
| VASP | r2scan+rvv10 | 600 | Ca1S1 | 22.828 | 8 | −24.48378 | −0.006 | 0.0000 |
| VASP | r2scan+rvv10 | 600 | Ca1S1 | 22.828 | 22 | −24.49353 | −0.056 | 0.0000 |
| VASP | r2scan+rvv10 (spin) | 500 | Ca8Al16S32 | 21.961 | 3 | −543.00367 |  | 0.0727 |
| VASP | r2scan+rvv10 | 600 | Ca8Al16S32 | 21.521 | 3 | −543.12737 | 0.009 | 0.0103 |
| VASP | r2scan+rvv10 | 600 | Ca8Al16S32 | 21.521 | 8 | −543.14077 | 0.068 | 0.0101 |
| VASP | r2scan+rvv10 (spin) | 500 | Cl16Ca8 | 25.134 | 5 | −252.26196 |  | 0.0472 |
| VASP | r2scan+rvv10 | 600 | Cl16Ca8 | 24.484 | 5 | −252.37546 | 0.020 | 0.0044 |
| VASP | r2scan+rvv10 | 600 | Cl16Ca8 | 24.484 | 16 | −252.37615 | 0.073 | 0.0047 |
| VASP | r2scan+rvv10 (spin) | 500 | Ca2Cl4 | 28.445 | 10 | −62.99576 |  | 0.0091 |
| VASP | r2scan+rvv10 | 600 | Ca2Cl4 | 27.323 | 10 | −63.03186 | 0.008 | 0.0036 |
| VASP | r2scan+rvv10 | 600 | Ca2Cl4 | 27.323 | 35 | −63.03462 | 0.057 | 0.0029 |
| VASP | r2scan+rvv10 | 600 | O1H2 | 650.000 | 1 | −15.06425 | −0.002 | 0.0013 |
| VASP | r2scan+rvv10 | 600 | O1H2 | 650.000 | 1 | −15.06426 | −0.002 | 0.0012 |
| VASP | r2scan+rvv10 | 600 | Cl1H1 | 975.000 | 1 | −10.09777 | −0.000 | 0.0006 |
| VASP | r2scan+rvv10 | 600 | Cl1H1 | 975.000 | 1 | −10.09772 | −0.000 | 0.0006 |
| VASP | r2scan+rvv10 (spin) | 500 | H16S8 | 15.047 | 6 | −121.36924 |  | 0.0633 |
| VASP | r2scan+rvv10 | 600 | H16S8 | 14.144 | 5 | −121.42467 | 0.048 | 0.0147 |
| VASP | r2scan+rvv10 | 600 | H16S8 | 14.144 | 22 | −121.47370 | −0.056 | 0.0330 |
| VASP | r2scan+rvv10 | 600 | S1H2 | 650.000 | 1 | −14.82476 | −0.001 | 0.0002 |
